# A comparison of methods: BaSrV3PbO9

The nominal charges in BaSrV3PbO9 are Ba +2, Sr +2, V +4, Pb +2 and O -2.

VASP's OUTCAR for polymorph F1, relaxed in r2SCAN+D3(BJ)
  FREE ENERGIE OF THE ION-ELECTRON SYSTEM (eV)
  ---------------------------------------------------
  free  energy   TOTEN  =      -497.13785276 eV
  energy  without entropy=     -497.09069310  energy(sigma->0) =     -497.11427293
 Edisp (eV)   -3.88933
  in kB      -7.41835    -7.41835    -7.52537     0.00000    -0.00000     0.00000
  external pressure =       -7.45 kB  Pullay stress =        0.00 kB
 VOLUME and BASIS-vectors are now :
 -----------------------------------------------------------------------------
  energy-cutoff  :      600.00
  volume of cell :      348.48
      direct lattice vectors                 reciprocal lattice vectors
     3.869613990  0.000000000  0.000000000     0.258423709  0.000000000  0.000000000
     0.000000000  3.869613990  0.000000000     0.000000000  0.258423709  0.000000000
     0.000000000  0.000000000 23.272365885     0.000000000  0.000000000  0.042969417
  length of vectors
     3.869613990  3.869613990 23.272365885     0.258423709  0.258423709  0.042969417

VASP's OUTCAR for polymorph F1, relaxed in r2SCAN+D4
  FREE ENERGIE OF THE ION-ELECTRON SYSTEM (eV)
  ---------------------------------------------------
  free  energy   TOTEN  =      -495.98698458 eV
  energy  without entropy=     -495.93985877  energy(sigma->0) =     -495.96342168
  Edisp (eV):   -2.72830
  in kB      -7.70297    -7.70297    -7.65527     0.00000     0.00000    -0.00000
  external pressure =       -7.69 kB  Pullay stress =        0.00 kB
 VOLUME and BASIS-vectors are now :
 -----------------------------------------------------------------------------
  energy-cutoff  :      600.00
  volume of cell :      349.51
      direct lattice vectors                 reciprocal lattice vectors
     3.873292727  0.000000000  0.000000000     0.258178266  0.000000000  0.000000000
     0.000000000  3.873292727  0.000000000     0.000000000  0.258178266  0.000000000
     0.000000000  0.000000000 23.296977463     0.000000000  0.000000000  0.042924023
  length of vectors
     3.873292727  3.873292727 23.296977463     0.258178266  0.258178266  0.042924023

VASP's OUTCAR for Ba3V2O8, relaxed in r2SCAN+D3(BJ)
  FREE ENERGIE OF THE ION-ELECTRON SYSTEM (eV)
  ---------------------------------------------------
  free  energy   TOTEN  =      -205.90405867 eV
  energy  without entropy=     -205.90405867  energy(sigma->0) =     -205.90405867
 Edisp (eV)   -1.25999
  in kB      -4.43392    -4.43392    -4.33683     0.00000    -0.00000     0.00000
  external pressure =       -4.40 kB  Pullay stress =        0.00 kB
 VOLUME and BASIS-vectors are now :
 -----------------------------------------------------------------------------
  energy-cutoff  :      600.00
  volume of cell :      203.98
      direct lattice vectors                 reciprocal lattice vectors
     2.880314610  4.988851246  0.000000000     0.173592148  0.100223473  0.046963845
    -2.880314610  4.988851246  0.000000000    -0.173592148  0.100223473  0.046963845
    -0.000000000 -3.325900831  7.097658532     0.000000000 -0.000000000  0.140891534
  length of vectors
     5.760629220  5.760629220  7.838263390     0.205875159  0.205875159  0.140891534

VASP's OUTCAR for Ba3V2O8, relaxed in r2SCAN+D4
  FREE ENERGIE OF THE ION-ELECTRON SYSTEM (eV)
  ---------------------------------------------------
  free  energy   TOTEN  =      -205.54399126 eV
  energy  without entropy=     -205.54399126  energy(sigma->0) =     -205.54399126
  Edisp (eV):   -0.89583
  in kB      -4.12434    -4.12434    -4.02772     0.00000    -0.00000     0.00000
  external pressure =       -4.09 kB  Pullay stress =        0.00 kB
 VOLUME and BASIS-vectors are now :
 -----------------------------------------------------------------------------
  energy-cutoff  :      600.00
  volume of cell :      204.76
      direct lattice vectors                 reciprocal lattice vectors
     2.885595559  4.997998118  0.000000000     0.173274456  0.100040054  0.046956704
    -2.885595559  4.997998118  0.000000000    -0.173274456  0.100040054  0.046956704
    -0.000000000 -3.331998745  7.098737924     0.000000000 -0.000000000  0.140870111
  length of vectors
     5.771191118  5.771191118  7.841829872     0.205516377  0.205516377  0.140870111

VASP's OUTCAR for Sr3V2O8, relaxed in r2SCAN+D3(BJ)
  FREE ENERGIE OF THE ION-ELECTRON SYSTEM (eV)
  ---------------------------------------------------
  free  energy   TOTEN  =      -181.87039989 eV
  energy  without entropy=     -181.87039989  energy(sigma->0) =     -181.87039989
 Edisp (eV)   -1.30183
  in kB      -5.10892    -5.11353    -5.36150     0.00807     0.00254    -0.00342
  external pressure =       -5.19 kB  Pullay stress =        0.00 kB
 VOLUME and BASIS-vectors are now :
 -----------------------------------------------------------------------------
  energy-cutoff  :      600.00
  volume of cell :      180.75
      direct lattice vectors                 reciprocal lattice vectors
    -2.793746603 -4.838940796 -0.000039671     0.000003369 -0.206659150  0.049859193
    -5.587480920 -0.000090230  0.000003594    -0.178973165  0.103329161  0.049860066
    -2.793733436 -1.612986262 -6.685406222    -0.000000096  0.000001282 -0.149579811
  length of vectors
     5.587518958  5.587480920  7.423026845     0.212588672  0.212589594  0.149579811

VASP's OUTCAR for Sr3V2O8, relaxed in r2SCAN+D4
  FREE ENERGIE OF THE ION-ELECTRON SYSTEM (eV)
  ---------------------------------------------------
  free  energy   TOTEN  =      -181.43383431 eV
  energy  without entropy=     -181.43383431  energy(sigma->0) =     -181.43383431
  Edisp (eV):   -0.85974
  in kB      -5.33684    -5.32643    -5.42020     0.00074     0.00202     0.00986
  external pressure =       -5.36 kB  Pullay stress =        0.00 kB
 VOLUME and BASIS-vectors are now :
 -----------------------------------------------------------------------------
  energy-cutoff  :      600.00
  volume of cell :      181.72
      direct lattice vectors                 reciprocal lattice vectors
    -2.801290300 -4.851952717 -0.000015243     0.000002955 -0.206104449  0.049861124
    -5.602606456 -0.000068434  0.000049209    -0.178489174  0.103051134  0.049860650
    -2.801235157 -1.617313841 -6.685113940    -0.000001314  0.000001229 -0.149585828
  length of vectors
     5.602559461  5.602606457  7.426531550     0.212049936  0.212047179  0.149585828

VASP's OUTCAR for VPbO3, relaxed in r2SCAN+D3(BJ)
  FREE ENERGIE OF THE ION-ELECTRON SYSTEM (eV)
  ---------------------------------------------------
  free  energy   TOTEN  =      -101.42762217 eV
  energy  without entropy=     -101.42762217  energy(sigma->0) =     -101.42762217
 Edisp (eV)   -0.56765
  in kB      -7.49022    -7.49022    -7.16929     0.00000     0.00000     0.00000
  external pressure =       -7.38 kB  Pullay stress =        0.00 kB
 VOLUME and BASIS-vectors are now :
 -----------------------------------------------------------------------------
  energy-cutoff  :      600.00
  volume of cell :       66.99
      direct lattice vectors                 reciprocal lattice vectors
     3.783788661  0.000000000  0.000000000     0.264285374  0.000000000  0.000000000
     0.000000000  3.783788661  0.000000000     0.000000000  0.264285374  0.000000000
     0.000000000  0.000000000  4.679186802     0.000000000  0.000000000  0.213712348
  length of vectors
     3.783788661  3.783788661  4.679186802     0.264285374  0.264285374  0.213712348

VASP's OUTCAR for VPbO3, relaxed in r2SCAN+D4
  FREE ENERGIE OF THE ION-ELECTRON SYSTEM (eV)
  ---------------------------------------------------
  free  energy   TOTEN  =      -101.32959349 eV
  energy  without entropy=     -101.32959349  energy(sigma->0) =     -101.32959349
  Edisp (eV):   -0.46646
  in kB      -7.59870    -7.59870    -7.04666     0.00000     0.00000     0.00000
  external pressure =       -7.41 kB  Pullay stress =        0.00 kB
 VOLUME and BASIS-vectors are now :
 -----------------------------------------------------------------------------
  energy-cutoff  :      600.00
  volume of cell :       67.45
      direct lattice vectors                 reciprocal lattice vectors
     3.783808703  0.000000000  0.000000000     0.264283974  0.000000000  0.000000000
     0.000000000  3.783808703  0.000000000     0.000000000  0.264283974  0.000000000
     0.000000000  0.000000000  4.711216531     0.000000000  0.000000000  0.212259401
  length of vectors
     3.783808703  3.783808703  4.711216531     0.264283974  0.264283974  0.212259401

VASP's OUTCAR for SrV2O5, relaxed in r2SCAN+D3(BJ)
  FREE ENERGIE OF THE ION-ELECTRON SYSTEM (eV)
  ---------------------------------------------------
  free  energy   TOTEN  =      -212.54174696 eV
  energy  without entropy=     -212.54174696  energy(sigma->0) =     -212.54174696
 Edisp (eV)   -1.60013
  in kB      -8.38603    -8.68910    -8.28182     0.00000     0.00000     0.00000
  external pressure =       -8.45 kB  Pullay stress =        0.00 kB
 VOLUME and BASIS-vectors are now :
 -----------------------------------------------------------------------------
  energy-cutoff  :      600.00
  volume of cell :      208.95
      direct lattice vectors                 reciprocal lattice vectors
    -3.707974357  0.000000000  0.000000000    -0.269689028 -0.000000000 -0.000000000
     0.000000000  0.000000000 -5.061546669    -0.000000000 -0.000000000 -0.197568069
     0.000000000-11.133023396  0.000000000    -0.000000000 -0.089822860 -0.000000000
  length of vectors
     3.707974357  5.061546669 11.133023396     0.269689028  0.197568069  0.089822860

VASP's OUTCAR for SrV2O5, relaxed in r2SCAN+D4
  FREE ENERGIE OF THE ION-ELECTRON SYSTEM (eV)
  ---------------------------------------------------
  free  energy   TOTEN  =      -212.06765490 eV
  energy  without entropy=     -212.06765490  energy(sigma->0) =     -212.06765490
  Edisp (eV):   -1.11575
  in kB      -8.71864    -9.09091    -8.51493     0.00000     0.00000     0.00000
  external pressure =       -8.77 kB  Pullay stress =        0.00 kB
 VOLUME and BASIS-vectors are now :
 -----------------------------------------------------------------------------
  energy-cutoff  :      600.00
  volume of cell :      210.55
      direct lattice vectors                 reciprocal lattice vectors
    -3.707250568  0.000000000  0.000000000    -0.269741681 -0.000000000 -0.000000000
     0.000000000  0.000000000 -5.097864295    -0.000000000 -0.000000000 -0.196160577
     0.000000000-11.141002401  0.000000000    -0.000000000 -0.089758530 -0.000000000
  length of vectors
     3.707250568  5.097864295 11.141002401     0.269741681  0.196160577  0.089758530

VASP's OUTCAR for Pb (Fm-3m), relaxed in r2SCAN+D3(BJ)
  FREE ENERGIE OF THE ION-ELECTRON SYSTEM (eV)
  ---------------------------------------------------
  free  energy   TOTEN  =       -56.23070974 eV
  energy  without entropy=      -56.22441408  energy(sigma->0) =      -56.22756191
 Edisp (eV)   -0.19305
  in kB      -0.01765    -0.01765    -0.01765    -0.00000     0.00000     0.00000
  external pressure =       -0.02 kB  Pullay stress =        0.00 kB
 VOLUME and BASIS-vectors are now :
 -----------------------------------------------------------------------------
  energy-cutoff  :      600.00
  volume of cell :       30.61
      direct lattice vectors                 reciprocal lattice vectors
     0.000000000  2.482829113  2.482829113    -0.201383171  0.201383171  0.201383171
     2.482829113  0.000000000  2.482829113     0.201383171 -0.201383171  0.201383171
     2.482829113  2.482829113  0.000000000     0.201383171  0.201383171 -0.201383171
  length of vectors
     3.511250604  3.511250604  3.511250604     0.348805884  0.348805884  0.348805884

VASP's OUTCAR for Pb (Fm-3m), relaxed in r2SCAN+D4
  FREE ENERGIE OF THE ION-ELECTRON SYSTEM (eV)
  ---------------------------------------------------
  free  energy   TOTEN  =       -56.17365209 eV
  energy  without entropy=      -56.16746387  energy(sigma->0) =      -56.17055798
  Edisp (eV):   -0.13466
  in kB       0.25932     0.25932     0.25932     0.00000     0.00000    -0.00000
  external pressure =        0.26 kB  Pullay stress =        0.00 kB
 VOLUME and BASIS-vectors are now :
 -----------------------------------------------------------------------------
  energy-cutoff  :      600.00
  volume of cell :       30.85
      direct lattice vectors                 reciprocal lattice vectors
     0.000000000  2.489165693  2.489165693    -0.200870517  0.200870517  0.200870517
     2.489165693  0.000000000  2.489165693     0.200870517 -0.200870517  0.200870517
     2.489165693  2.489165693  0.000000000     0.200870517  0.200870517 -0.200870517
  length of vectors
     3.520211883  3.520211883  3.520211883     0.347917941  0.347917941  0.347917941

VASP's OUTCAR for V5Pb2O12, relaxed in r2SCAN+D3(BJ)
  FREE ENERGIE OF THE ION-ELECTRON SYSTEM (eV)
  ---------------------------------------------------
  free  energy   TOTEN  =      -624.55737795 eV
  energy  without entropy=     -624.55737795  energy(sigma->0) =     -624.55737795
 Edisp (eV)   -3.89121
  in kB      -8.43485    -8.33463    -8.06679     0.00000     0.00000    -0.07888
  external pressure =       -8.28 kB  Pullay stress =        0.00 kB
 VOLUME and BASIS-vectors are now :
 -----------------------------------------------------------------------------
  energy-cutoff  :      600.00
  volume of cell :      492.76
      direct lattice vectors                 reciprocal lattice vectors
     0.000000000 -5.046722205  0.000000000     0.000000000 -0.198148414  0.000000000
    -8.348754649  0.000000000  0.000936153    -0.119780353  0.000000000 -0.017922623
     1.749969434  0.000000000-11.695384161    -0.000009588  0.000000000 -0.085505253
  length of vectors
     5.046722205  8.348754701 11.825582595     0.198148414  0.121113803  0.085505253

VASP's OUTCAR for V5Pb2O12, relaxed in r2SCAN+D4
  FREE ENERGIE OF THE ION-ELECTRON SYSTEM (eV)
  ---------------------------------------------------
  free  energy   TOTEN  =      -623.83073690 eV
  energy  without entropy=     -623.83073690  energy(sigma->0) =     -623.83073690
  Edisp (eV):   -3.13535
  in kB      -8.99818    -9.18953    -8.67996     0.00000     0.00000    -0.01860
  external pressure =       -8.96 kB  Pullay stress =        0.00 kB
 VOLUME and BASIS-vectors are now :
 -----------------------------------------------------------------------------
  energy-cutoff  :      600.00
  volume of cell :      497.30
      direct lattice vectors                 reciprocal lattice vectors
     0.000000000 -5.099590659  0.000000000     0.000000000 -0.196094170  0.000000000
    -8.341006829  0.000000000  0.004768480    -0.119899884  0.000000000 -0.017983653
     1.753712242  0.000000000-11.692279494    -0.000048899  0.000000000 -0.085533856
  length of vectors
     5.099590659  8.341008192 11.823066709     0.196094170  0.121241058  0.085533870

VASP's OUTCAR for V5Pb2O12, relaxed in r2SCAN+rVV10
  FREE ENERGIE OF THE ION-ELECTRON SYSTEM (eV)
  ---------------------------------------------------
  free  energy   TOTEN  =      -610.9360887753 eV
  energy  without entropy=     -610.9360887753  energy(sigma->0) =     -610.93608878
  in kB       -8.1323200     -8.2211804     -7.6414935      0.0000000      0.0000000     -0.0899623
  external PRESSURE =      -7.9983313 kB  Pullay stress =       0.0000000 kB
 VOLUME and BASIS-vectors are now :
 -----------------------------------------------------------------------------
  energy-cutoff  :      600.00
  volume of cell :      487.23
      direct lattice vectors                 reciprocal lattice vectors
     0.000000000 -4.980138231  0.000000000     0.000000000 -0.200797639  0.000000000
    -8.359259391  0.000000000 -0.001254606    -0.119625134  0.000000000 -0.017914122
     1.752616388  0.000000000-11.703446887     0.000012824  0.000000000 -0.085442993
  length of vectors
     4.980138231  8.359259485 11.833948337     0.200797639  0.120959036  0.085442993

VASP's OUTCAR for V6PbO11, relaxed in r2SCAN+D3(BJ)
  FREE ENERGIE OF THE ION-ELECTRON SYSTEM (eV)
  ---------------------------------------------------
  free  energy   TOTEN  =      -533.77398954 eV
  energy  without entropy=     -533.72333869  energy(sigma->0) =     -533.74866411
 Edisp (eV)   -4.59198
  in kB     -12.35037   -12.35037   -12.46663     0.00000    -0.00000     0.00000
  external pressure =      -12.39 kB  Pullay stress =        0.00 kB
 VOLUME and BASIS-vectors are now :
 -----------------------------------------------------------------------------
  energy-cutoff  :      600.00
  volume of cell :      378.94
      direct lattice vectors                 reciprocal lattice vectors
     5.772186605 -0.000000000  0.000000000     0.173244572  0.100022800  0.000000000
    -2.886093302  4.998860235  0.000000000     0.000000000  0.200045601  0.000000000
     0.000000000  0.000000000 13.132937911     0.000000000  0.000000000  0.076144425
  length of vectors
     5.772186605  5.772186605 13.132937911     0.200045601  0.200045601  0.076144425

VASP's OUTCAR for V6PbO11, relaxed in r2SCAN+D4
  FREE ENERGIE OF THE ION-ELECTRON SYSTEM (eV)
  ---------------------------------------------------
  free  energy   TOTEN  =      -532.61777342 eV
  energy  without entropy=     -532.56786138  energy(sigma->0) =     -532.59281740
  Edisp (eV):   -3.42636
  in kB     -12.20073   -12.20073   -11.67236    -0.00000    -0.00000     0.00000
  external pressure =      -12.02 kB  Pullay stress =        0.00 kB
 VOLUME and BASIS-vectors are now :
 -----------------------------------------------------------------------------
  energy-cutoff  :      600.00
  volume of cell :      379.83
      direct lattice vectors                 reciprocal lattice vectors
     5.775698228 -0.000000000  0.000000000     0.173139240  0.099961987  0.000000000
    -2.887849114  5.001901390  0.000000000     0.000000000  0.199923973  0.000000000
     0.000000000  0.000000000 13.147785871     0.000000000  0.000000000  0.076058434
  length of vectors
     5.775698228  5.775698228 13.147785871     0.199923973  0.199923973  0.076058434

VASP's OUTCAR for V6PbO11, relaxed in r2SCAN+rVV10
  FREE ENERGIE OF THE ION-ELECTRON SYSTEM (eV)
  ---------------------------------------------------
  free  energy   TOTEN  =      -520.9980026513 eV
  energy  without entropy=     -520.9458741452  energy(sigma->0) =     -520.97193840
  in kB      -12.3286525    -12.3286525    -12.5192308      0.0000000      0.0000000     -0.0000000
  external PRESSURE =     -12.3921786 kB  Pullay stress =       0.0000000 kB
 VOLUME and BASIS-vectors are now :
 -----------------------------------------------------------------------------
  energy-cutoff  :      600.00
  volume of cell :      379.40
      direct lattice vectors                 reciprocal lattice vectors
     5.776205364  0.000000000  0.000000000     0.173124039  0.099953210  0.000000000
    -2.888102682  5.002340583  0.000000000    -0.000000000  0.199906421  0.000000000
     0.000000000  0.000000000 13.130589193     0.000000000  0.000000000  0.076158045
  length of vectors
     5.776205364  5.776205364 13.130589193     0.199906421  0.199906421  0.076158045

VASP's OUTCAR for Ba3V4PbO14, relaxed in r2SCAN+D3(BJ)
  FREE ENERGIE OF THE ION-ELECTRON SYSTEM (eV)
  ---------------------------------------------------
  free  energy   TOTEN  =      -705.29465915 eV
  energy  without entropy=     -705.29465915  energy(sigma->0) =     -705.29465915
 Edisp (eV)   -3.84652
  in kB      -5.86142    -5.95871    -6.04157    -0.04949     0.11542    -0.04497
  external pressure =       -5.95 kB  Pullay stress =        0.00 kB
 VOLUME and BASIS-vectors are now :
 -----------------------------------------------------------------------------
  energy-cutoff  :      600.00
  volume of cell :      698.17
      direct lattice vectors                 reciprocal lattice vectors
     7.299663670 -0.005030022  0.005260565     0.136988558  0.004922196  0.010333508
    -0.262267946  7.296438407  0.001278480     0.000077982  0.137051970  0.022836570
    -0.910288102 -2.183554349 13.107546567    -0.000054986 -0.000015343  0.076285553
  length of vectors
     7.299667299  7.301150563 13.319320967     0.137465903  0.138941561  0.076285575

VASP's OUTCAR for Ba3V4PbO14, relaxed in r2SCAN+D4
  FREE ENERGIE OF THE ION-ELECTRON SYSTEM (eV)
  ---------------------------------------------------
  free  energy   TOTEN  =      -704.43407450 eV
  energy  without entropy=     -704.43407450  energy(sigma->0) =     -704.43407450
  Edisp (eV):   -2.97683
  in kB      -5.03169    -5.14515    -5.14518     0.07130    -0.03286     0.07473
  external pressure =       -5.11 kB  Pullay stress =        0.00 kB
 VOLUME and BASIS-vectors are now :
 -----------------------------------------------------------------------------
  energy-cutoff  :      600.00
  volume of cell :      700.07
      direct lattice vectors                 reciprocal lattice vectors
     7.306323323 -0.002996391  0.008668731     0.136857571  0.004877856  0.010261574
    -0.260469211  7.304190970  0.001792519     0.000029084  0.136903142  0.022808054
    -0.905595492 -2.185013040 13.116484317    -0.000090454 -0.000021933  0.076230043
  length of vectors
     7.306329080  7.308833911 13.328036090     0.137328395  0.138790052  0.076230100

VASP's OUTCAR for Ba3V4PbO14, relaxed in r2SCAN+rVV10
  FREE ENERGIE OF THE ION-ELECTRON SYSTEM (eV)
  ---------------------------------------------------
  free  energy   TOTEN  =      -689.9692450327 eV
  energy  without entropy=     -689.9692450327  energy(sigma->0) =     -689.96924503
  in kB       -4.2095725     -4.2652422     -4.2012386     -0.0013749     -0.0144471     -0.0480932
  external PRESSURE =      -4.2253511 kB  Pullay stress =       0.0000000 kB
 VOLUME and BASIS-vectors are now :
 -----------------------------------------------------------------------------
  energy-cutoff  :      600.00
  volume of cell :      691.32
      direct lattice vectors                 reciprocal lattice vectors
     7.269789901  0.001069821  0.010601154     0.137521174  0.004869875  0.023087109
    -0.256989155  7.261494690 -0.000914740    -0.000035481  0.137712753  0.010433647
    -2.162841637 -0.992501514 13.092582305    -0.000111354  0.000005678  0.076361162
  length of vectors
     7.269797709  7.266040834 13.307090389     0.139530654  0.138107439  0.076361243

VASP's OUTCAR for Pb (P6_3/mmc), relaxed in r2SCAN+D3(BJ)
  FREE ENERGIE OF THE ION-ELECTRON SYSTEM (eV)
  ---------------------------------------------------
  free  energy   TOTEN  =      -224.93189913 eV
  energy  without entropy=     -224.91960648  energy(sigma->0) =     -224.92575281
 Edisp (eV)   -0.77604
  in kB      -6.70680    -6.70680     4.27749     0.00000     0.00000     0.00000
  external pressure =       -3.05 kB  Pullay stress =        0.00 kB
 VOLUME and BASIS-vectors are now :
 -----------------------------------------------------------------------------
  energy-cutoff  :      600.00
  volume of cell :      121.87
      direct lattice vectors                 reciprocal lattice vectors
     3.530477262 -0.000000000  0.000000000     0.283247823  0.163533207  0.000000000
    -1.765238631  3.057482997  0.000000000     0.000000000  0.327066414  0.000000000
     0.000000000  0.000000000 11.289742563     0.000000000  0.000000000  0.088575979
  length of vectors
     3.530477262  3.530477262 11.289742563     0.327066414  0.327066414  0.088575979

VASP's OUTCAR for Pb (P6_3/mmc), relaxed in r2SCAN+D4
  FREE ENERGIE OF THE ION-ELECTRON SYSTEM (eV)
  ---------------------------------------------------
  free  energy   TOTEN  =      -224.70019328 eV
  energy  without entropy=     -224.68736209  energy(sigma->0) =     -224.69377768
  Edisp (eV):   -0.54071
  in kB      -6.51333    -6.51333     3.98283     0.00000     0.00000     0.00000
  external pressure =       -3.01 kB  Pullay stress =        0.00 kB
 VOLUME and BASIS-vectors are now :
 -----------------------------------------------------------------------------
  energy-cutoff  :      600.00
  volume of cell :      122.89
      direct lattice vectors                 reciprocal lattice vectors
     3.541001105 -0.000000000  0.000000000     0.282406012  0.163047187  0.000000000
    -1.770500553  3.066596912  0.000000000     0.000000000  0.326094374  0.000000000
     0.000000000  0.000000000 11.317484923     0.000000000  0.000000000  0.088358854
  length of vectors
     3.541001105  3.541001105 11.317484923     0.326094374  0.326094374  0.088358854

VASP's OUTCAR for Pb (P6_3/mmc), relaxed in r2SCAN+rVV10
  FREE ENERGIE OF THE ION-ELECTRON SYSTEM (eV)
  ---------------------------------------------------
  free  energy   TOTEN  =      -222.2531183892 eV
  energy  without entropy=     -222.2409254099  energy(sigma->0) =     -222.24702190
  in kB       -6.4665078     -6.4665078      4.8399471      0.0000000      0.0000000      0.0000000
  external PRESSURE =      -2.6976895 kB  Pullay stress =       0.0000000 kB
 VOLUME and BASIS-vectors are now :
 -----------------------------------------------------------------------------
  energy-cutoff  :      600.00
  volume of cell :      122.02
      direct lattice vectors                 reciprocal lattice vectors
     3.532668688  0.000000000  0.000000000     0.283072116  0.163431762  0.000000000
    -1.766334344  3.059380827  0.000000000     0.000000000  0.326863525  0.000000000
     0.000000000  0.000000000 11.289667622     0.000000000  0.000000000  0.088576567
  length of vectors
     3.532668688  3.532668688 11.289667622     0.326863525  0.326863525  0.088576567

VASP's OUTCAR for V2Pb3O8, relaxed in r2SCAN+D3(BJ)
  FREE ENERGIE OF THE ION-ELECTRON SYSTEM (eV)
  ---------------------------------------------------
  free  energy   TOTEN  =      -553.67557636 eV
  energy  without entropy=     -553.67557636  energy(sigma->0) =     -553.67557636
 Edisp (eV)   -2.54446
  in kB      -5.67606    -6.51745    -5.53822     0.00000     0.00000    -0.01897
  external pressure =       -5.91 kB  Pullay stress =        0.00 kB
 VOLUME and BASIS-vectors are now :
 -----------------------------------------------------------------------------
  energy-cutoff  :      600.00
  volume of cell :      395.97
      direct lattice vectors                 reciprocal lattice vectors
     0.000000000 -6.254230776  0.000000000     0.000000000 -0.159891765  0.000000000
    -7.447330392  0.000000000 -0.005119737    -0.134314040  0.000000000  0.054891977
    -3.475373449  0.000000000 -8.503819200     0.000080864  0.000000000 -0.117627269
  length of vectors
     6.254230776  7.447332151  9.186575074     0.159891765  0.145097865  0.117627297

VASP's OUTCAR for V2Pb3O8, relaxed in r2SCAN+D4
  FREE ENERGIE OF THE ION-ELECTRON SYSTEM (eV)
  ---------------------------------------------------
  free  energy   TOTEN  =      -553.39045067 eV
  energy  without entropy=     -553.39045067  energy(sigma->0) =     -553.39045067
  Edisp (eV):   -2.24993
  in kB      -4.84450    -5.70817    -4.97341     0.00000     0.00000    -0.08475
  external pressure =       -5.18 kB  Pullay stress =        0.00 kB
 VOLUME and BASIS-vectors are now :
 -----------------------------------------------------------------------------
  energy-cutoff  :      600.00
  volume of cell :      400.76
      direct lattice vectors                 reciprocal lattice vectors
    -0.000000000 -6.277029323  0.000000000     0.000000000 -0.159311029  0.000000000
    -7.458220432 -0.000000000 -0.005694617    -0.134121873  0.000000000  0.054523667
    -3.481102045 -0.000000000 -8.563105742     0.000089193 -0.000000000 -0.116816319
  length of vectors
     6.277029323  7.458222606  9.243638428     0.159311029  0.144780893  0.116816353

VASP's OUTCAR for V2Pb3O8, relaxed in r2SCAN+rVV10
  FREE ENERGIE OF THE ION-ELECTRON SYSTEM (eV)
  ---------------------------------------------------
  free  energy   TOTEN  =      -543.7905816727 eV
  energy  without entropy=     -543.7905816727  energy(sigma->0) =     -543.79058167
  in kB       -4.7589738     -5.4467181     -4.5519916      0.0000000      0.0000000      0.0089446
  external PRESSURE =      -4.9192278 kB  Pullay stress =       0.0000000 kB
 VOLUME and BASIS-vectors are now :
 -----------------------------------------------------------------------------
  energy-cutoff  :      600.00
  volume of cell :      392.94
      direct lattice vectors                 reciprocal lattice vectors
     0.000000000 -6.217625959  0.000000000     0.000000000 -0.160833091  0.000000000
    -7.446598583  0.000000000  0.018693552    -0.134150850  0.000000000  0.055231541
    -3.490502759  0.000000000 -8.478016422    -0.000295795  0.000000000 -0.117830336
  length of vectors
     6.217625959  7.446622046  9.168444359     0.160833091  0.145075751  0.117830708
